# A comparison of methods: Cs2SrRhCl7

The nominal charges in Cs2SrRhCl7 are Cs +1, Sr +2, Rh +3 and Cl -1.

VASP's OUTCAR for polymorph S1, relaxed in r2SCAN+D3(BJ)
  FREE ENERGIE OF THE ION-ELECTRON SYSTEM (eV)
  ---------------------------------------------------
  free  energy   TOTEN  =      -323.0775061953 eV
  energy  without entropy=     -323.0775061953  energy(sigma->0) =     -323.07750620
 Edisp (eV)   -2.20541
  in kB      -1.40422    -1.16405    -0.70491     0.00000     0.00000    -0.00876
  external pressure =       -1.09 kB  Pullay stress =        0.00 kB
 VOLUME and BASIS-vectors are now :
 -----------------------------------------------------------------------------
  energy-cutoff  :      600.00
  volume of cell :      656.56
      direct lattice vectors                 reciprocal lattice vectors
     6.751069478  0.000000000  0.004647984     0.148099394  0.000000000  0.036726632
     0.000000000  7.294221109  0.000000000     0.000000000  0.137094830  0.000000000
    -3.305798439  0.000000000 13.330564865    -0.000051638  0.000000000  0.075002770
  length of vectors
     6.751071078  7.294221109 13.734346105     0.152585307  0.137094830  0.075002788

VASP's OUTCAR for polymorph S1, relaxed in r2SCAN+D4
  FREE ENERGIE OF THE ION-ELECTRON SYSTEM (eV)
  ---------------------------------------------------
  free  energy   TOTEN  =      -322.3697924792 eV
  energy  without entropy=     -322.3697924792  energy(sigma->0) =     -322.36979248
  Edisp (eV):   -1.47827
  in kB      -1.28190    -1.09852    -0.71085     0.00000     0.00000    -0.00262
  external pressure =       -1.03 kB  Pullay stress =        0.00 kB
 VOLUME and BASIS-vectors are now :
 -----------------------------------------------------------------------------
  energy-cutoff  :      600.00
  volume of cell :      663.91
      direct lattice vectors                 reciprocal lattice vectors
     6.770021288  0.000000000  0.009051006     0.147661180  0.000000000  0.036534034
     0.000000000  7.335882869  0.000000000     0.000000000  0.136316244  0.000000000
    -3.306409933  0.000000000 13.363659605    -0.000100009  0.000000000  0.074805058
  length of vectors
     6.770027338  7.335882869 13.766617038     0.152113641  0.136316244  0.074805125

VASP's OUTCAR for polymorph F1, relaxed in r2SCAN+D3(BJ)
  FREE ENERGIE OF THE ION-ELECTRON SYSTEM (eV)
  ---------------------------------------------------
  free  energy   TOTEN  =      -646.03554689 eV
  energy  without entropy=     -646.03554689  energy(sigma->0) =     -646.03554689
 Edisp (eV)   -4.37566
  in kB      -1.03653    -0.62952    -1.09354     0.00000     0.00000     0.00000
  external pressure =       -0.92 kB  Pullay stress =        0.00 kB
 VOLUME and BASIS-vectors are now :
 -----------------------------------------------------------------------------
  energy-cutoff  :      600.00
  volume of cell :     1324.44
      direct lattice vectors                 reciprocal lattice vectors
    -7.310112847  0.000000000  0.000000000    -0.136796794  0.000000000  0.000000000
     0.000000000  0.000000000-12.914763580     0.000000000  0.000000000 -0.077430763
     0.000000000-14.028890165  0.000000000     0.000000000 -0.071281476  0.000000000
  length of vectors
     7.310112847 12.914763580 14.028890165     0.136796794  0.077430763  0.071281476

VASP's OUTCAR for polymorph F1, relaxed in r2SCAN+D4
  FREE ENERGIE OF THE ION-ELECTRON SYSTEM (eV)
  ---------------------------------------------------
  free  energy   TOTEN  =      -644.65425121 eV
  energy  without entropy=     -644.65425121  energy(sigma->0) =     -644.65425121
  Edisp (eV):   -2.93357
  in kB      -2.55383    -2.25906    -2.57370     0.00000     0.00000     0.00000
  external pressure =       -2.46 kB  Pullay stress =        0.00 kB
 VOLUME and BASIS-vectors are now :
 -----------------------------------------------------------------------------
  energy-cutoff  :      600.00
  volume of cell :     1353.20
      direct lattice vectors                 reciprocal lattice vectors
    -7.377416828  0.000000000  0.000000000    -0.135548800  0.000000000  0.000000000
     0.000000000  0.000000000-12.998862571     0.000000000  0.000000000 -0.076929808
     0.000000000-14.110823142  0.000000000     0.000000000 -0.070867588  0.000000000
  length of vectors
     7.377416828 12.998862571 14.110823142     0.135548800  0.076929808  0.070867588

VASP's OUTCAR for polymorph F1, relaxed in r2SCAN+rVV10
  FREE ENERGIE OF THE ION-ELECTRON SYSTEM (eV)
  ---------------------------------------------------
  free  energy   TOTEN  =      -629.72963984 eV
  energy  without entropy=     -629.72963984  energy(sigma->0) =     -629.72963984
  in kB      -1.21871    -0.77500    -1.20463     0.00000     0.00000     0.00000
  external pressure =       -1.07 kB  Pullay stress =        0.00 kB
 VOLUME and BASIS-vectors are now :
 -----------------------------------------------------------------------------
  energy-cutoff  :      600.00
  volume of cell :     1309.19
      direct lattice vectors                 reciprocal lattice vectors
    -7.274878715  0.000000000  0.000000000    -0.137459336 -0.000000000 -0.000000000
     0.000000000  0.000000000-12.873347807    -0.000000000 -0.000000000 -0.077679871
     0.000000000-13.979351556  0.000000000    -0.000000000 -0.071534076 -0.000000000
  length of vectors
     7.274878715 12.873347807 13.979351556     0.137459336  0.077679871  0.071534076

VASP's OUTCAR for polymorph S7, relaxed in r2SCAN+D3(BJ)
  FREE ENERGIE OF THE ION-ELECTRON SYSTEM (eV)
  ---------------------------------------------------
  free  energy   TOTEN  =      -645.85206274 eV
  energy  without entropy=     -645.85206274  energy(sigma->0) =     -645.85206274
 Edisp (eV)   -4.45293
  in kB      -0.94801    -1.27521    -0.97091    -0.00000    -0.00000     0.04511
  external pressure =       -1.06 kB  Pullay stress =        0.00 kB
 VOLUME and BASIS-vectors are now :
 -----------------------------------------------------------------------------
  energy-cutoff  :      600.00
  volume of cell :     1309.22
      direct lattice vectors                 reciprocal lattice vectors
     0.000000000  7.311690663  0.000000000     0.036437448  0.136767274  0.009429616
    -3.376911725  0.000000000 13.048892383    -0.000080493 -0.000000000  0.076614026
    13.718416406 -3.655845332  0.014413062     0.072874897 -0.000000000  0.018859232
  length of vectors
     7.311690663 13.478765716 14.197195551     0.141851657  0.076614068  0.075275635

VASP's OUTCAR for polymorph S7, relaxed in r2SCAN+D4
  FREE ENERGIE OF THE ION-ELECTRON SYSTEM (eV)
  ---------------------------------------------------
  free  energy   TOTEN  =      -644.41710722 eV
  energy  without entropy=     -644.41710722  energy(sigma->0) =     -644.41710722
  Edisp (eV):   -2.98811
  in kB      -0.72135    -0.90668    -0.86693    -0.00000    -0.00000     0.07543
  external pressure =       -0.83 kB  Pullay stress =        0.00 kB
 VOLUME and BASIS-vectors are now :
 -----------------------------------------------------------------------------
  energy-cutoff  :      600.00
  volume of cell :     1320.31
      direct lattice vectors                 reciprocal lattice vectors
     0.000000000  7.331968839  0.000000000     0.036379525  0.136389014  0.009396548
    -3.384186429  0.000000000 13.102161465    -0.000069830 -0.000000000  0.076305248
    13.740746816 -3.665984420  0.012574691     0.072759050 -0.000000000  0.018793097
  length of vectors
     7.331968839 13.532159947 14.221382596     0.141469884  0.076305280  0.075146922

VASP's OUTCAR for polymorph S7, relaxed in r2SCAN+rVV10
  FREE ENERGIE OF THE ION-ELECTRON SYSTEM (eV)
  ---------------------------------------------------
  free  energy   TOTEN  =      -629.54844319 eV
  energy  without entropy=     -629.54844319  energy(sigma->0) =     -629.54844319
  in kB      -0.84020    -1.27260    -0.90761     0.00000     0.00000    -0.01537
  external pressure =       -1.01 kB  Pullay stress =        0.00 kB
 VOLUME and BASIS-vectors are now :
 -----------------------------------------------------------------------------
  energy-cutoff  :      600.00
  volume of cell :     1294.26
      direct lattice vectors                 reciprocal lattice vectors
    -0.000000000  7.276634409 -0.000000000     0.036650517  0.137426170  0.009425405
    -3.352893568 -0.000000000 13.037665636     0.000119751  0.000000000  0.076731644
    13.647850017 -3.638317205 -0.021299502     0.073301034  0.000000000  0.018850810
  length of vectors
     7.276634409 13.461895131 14.124504092     0.142541401  0.076731737  0.075686158

VASP's OUTCAR for Cs3Rh2Cl9, relaxed in r2SCAN+D3(BJ)
  FREE ENERGIE OF THE ION-ELECTRON SYSTEM (eV)
  ---------------------------------------------------
  free  energy   TOTEN  =      -408.0998701674 eV
  energy  without entropy=     -408.0998701674  energy(sigma->0) =     -408.09987017
 Edisp (eV)   -2.88458
  in kB      -1.47446    -1.47446    -0.82800     0.00000    -0.00000     0.00000
  external pressure =       -1.26 kB  Pullay stress =        0.00 kB
 VOLUME and BASIS-vectors are now :
 -----------------------------------------------------------------------------
  energy-cutoff  :      600.00
  volume of cell :      795.85
      direct lattice vectors                 reciprocal lattice vectors
     7.166146255  0.000000000  0.000000000     0.139545017  0.080566353  0.000000000
    -3.583073128  6.206064704  0.000000000     0.000000000  0.161132706  0.000000000
     0.000000000  0.000000000 17.894865755     0.000000000  0.000000000  0.055881950
  length of vectors
     7.166146255  7.166146255 17.894865755     0.161132706  0.161132706  0.055881950

VASP's OUTCAR for Cs3Rh2Cl9, relaxed in r2SCAN+D4
  FREE ENERGIE OF THE ION-ELECTRON SYSTEM (eV)
  ---------------------------------------------------
  free  energy   TOTEN  =      -407.3133046015 eV
  energy  without entropy=     -407.3133046015  energy(sigma->0) =     -407.31330460
  Edisp (eV):   -2.07166
  in kB      -1.29771    -1.29771    -0.65561     0.00000    -0.00000     0.00000
  external pressure =       -1.08 kB  Pullay stress =        0.00 kB
 VOLUME and BASIS-vectors are now :
 -----------------------------------------------------------------------------
  energy-cutoff  :      600.00
  volume of cell :      804.61
      direct lattice vectors                 reciprocal lattice vectors
     7.190031516  0.000000000  0.000000000     0.139081449  0.080298712  0.000000000
    -3.595015758  6.226749947  0.000000000     0.000000000  0.160597424  0.000000000
     0.000000000  0.000000000 17.971811570     0.000000000  0.000000000  0.055642693
  length of vectors
     7.190031516  7.190031516 17.971811570     0.160597424  0.160597424  0.055642693

VASP's OUTCAR for CsSr2Cl5, relaxed in r2SCAN+D3(BJ)
  FREE ENERGIE OF THE ION-ELECTRON SYSTEM (eV)
  ---------------------------------------------------
  free  energy   TOTEN  =      -476.5291888797 eV
  energy  without entropy=     -476.5291888797  energy(sigma->0) =     -476.52918888
 Edisp (eV)   -3.44973
  in kB      -0.26534    -0.29703    -0.40282     0.00000     0.00000     0.00471
  external pressure =       -0.32 kB  Pullay stress =        0.00 kB
 VOLUME and BASIS-vectors are now :
 -----------------------------------------------------------------------------
  energy-cutoff  :      600.00
  volume of cell :      930.49
      direct lattice vectors                 reciprocal lattice vectors
     0.000000000 -7.974240517  0.000000000     0.000000000 -0.125403792  0.000000000
    -9.174767501  0.000000000  0.000159365    -0.108994598  0.000000000 -0.000604220
     0.070504290  0.000000000-12.718190145    -0.000001366  0.000000000 -0.078627547
  length of vectors
     7.974240517  9.174767502 12.718385566     0.125403792  0.108996273  0.078627547

VASP's OUTCAR for CsSr2Cl5, relaxed in r2SCAN+D4
  FREE ENERGIE OF THE ION-ELECTRON SYSTEM (eV)
  ---------------------------------------------------
  free  energy   TOTEN  =      -475.1399959240 eV
  energy  without entropy=     -475.1399959240  energy(sigma->0) =     -475.13999592
  Edisp (eV):   -2.03476
  in kB      -0.28755    -0.31646    -0.42680     0.00000     0.00000     0.00618
  external pressure =       -0.34 kB  Pullay stress =        0.00 kB
 VOLUME and BASIS-vectors are now :
 -----------------------------------------------------------------------------
  energy-cutoff  :      600.00
  volume of cell :      939.34
      direct lattice vectors                 reciprocal lattice vectors
     0.000000000 -7.999189184  0.000000000     0.000000000 -0.125012670  0.000000000
    -9.196733269  0.000000000  0.000136957    -0.108734270  0.000000000 -0.000601563
     0.070641550  0.000000000-12.768663959    -0.000001166  0.000000000 -0.078316736
  length of vectors
     7.999189184  9.196733270 12.768859367     0.125012670  0.108735934  0.078316736

VASP's OUTCAR for SrCl2 (Fm-3m), relaxed in r2SCAN+D3(BJ)
  FREE ENERGIE OF THE ION-ELECTRON SYSTEM (eV)
  ---------------------------------------------------
  free  energy   TOTEN  =       -40.75218468 eV
  energy  without entropy=      -40.75218468  energy(sigma->0) =      -40.75218468
 Edisp (eV)   -0.32348
  in kB      -0.25019    -0.25019    -0.25019     0.00000     0.00000    -0.00000
  external pressure =       -0.25 kB  Pullay stress =        0.00 kB
 VOLUME and BASIS-vectors are now :
 -----------------------------------------------------------------------------
  energy-cutoff  :      600.00
  volume of cell :       84.07
      direct lattice vectors                 reciprocal lattice vectors
     0.000000000  3.476946182  3.476946182    -0.143804354  0.143804354  0.143804354
     3.476946182 -0.000000000  3.476946182     0.143804354 -0.143804354  0.143804354
     3.476946182  3.476946182 -0.000000000     0.143804354  0.143804354 -0.143804354
  length of vectors
     4.917144447  4.917144447  4.917144447     0.249076448  0.249076448  0.249076448

VASP's OUTCAR for SrCl2 (Fm-3m), relaxed in r2SCAN+D4
  FREE ENERGIE OF THE ION-ELECTRON SYSTEM (eV)
  ---------------------------------------------------
  free  energy   TOTEN  =       -40.64938345 eV
  energy  without entropy=      -40.64938345  energy(sigma->0) =      -40.64938345
  Edisp (eV):   -0.21900
  in kB      -0.30144    -0.30144    -0.30144    -0.00000    -0.00000    -0.00000
  external pressure =       -0.30 kB  Pullay stress =        0.00 kB
 VOLUME and BASIS-vectors are now :
 -----------------------------------------------------------------------------
  energy-cutoff  :      600.00
  volume of cell :       84.57
      direct lattice vectors                 reciprocal lattice vectors
    -0.000000000  3.483864916  3.483864916    -0.143518768  0.143518768  0.143518768
     3.483864916 -0.000000000  3.483864916     0.143518768 -0.143518768  0.143518768
     3.483864916  3.483864916 -0.000000000     0.143518768  0.143518768 -0.143518768
  length of vectors
     4.926929013  4.926929013  4.926929013     0.248581798  0.248581798  0.248581798

VASP's OUTCAR for SrCl2 (Fm-3m), relaxed in r2SCAN+rVV10
  FREE ENERGIE OF THE ION-ELECTRON SYSTEM (eV)
  ---------------------------------------------------
  free  energy   TOTEN  =       -39.7483408155 eV
  energy  without entropy=      -39.7483408155  energy(sigma->0) =      -39.74834082
  in kB       -0.2284744     -0.2284744     -0.2284744     -0.0000000     -0.0000000     -0.0000000
  external PRESSURE =      -0.2284744 kB  Pullay stress =       0.0000000 kB
 VOLUME and BASIS-vectors are now :
 -----------------------------------------------------------------------------
  energy-cutoff  :      600.00
  volume of cell :       83.98
      direct lattice vectors                 reciprocal lattice vectors
    -0.000000000  3.475786283  3.475786283    -0.143852343  0.143852343  0.143852343
     3.475786283 -0.000000000  3.475786283     0.143852343 -0.143852343  0.143852343
     3.475786283  3.475786283 -0.000000000     0.143852343  0.143852343 -0.143852343
  length of vectors
     4.915504102  4.915504102  4.915504102     0.249159567  0.249159567  0.249159567

VASP's OUTCAR for CsSrCl3, relaxed in r2SCAN+D3(BJ)
  FREE ENERGIE OF THE ION-ELECTRON SYSTEM (eV)
  ---------------------------------------------------
  free  energy   TOTEN  =      -156.42505529 eV
  energy  without entropy=     -156.42505529  energy(sigma->0) =     -156.42505529
 Edisp (eV)   -0.90768
  in kB      -0.19644    -0.19972    -0.20240     0.00032     0.00223     0.00479
  external pressure =       -0.20 kB  Pullay stress =        0.00 kB
 VOLUME and BASIS-vectors are now :
 -----------------------------------------------------------------------------
  energy-cutoff  :      600.00
  volume of cell :      348.35
      direct lattice vectors                 reciprocal lattice vectors
     7.795973133 -0.000187581  0.001578298     0.128288981  0.000004073 -0.087084899
     0.000279474  7.797343116  0.000776352     0.000020729  0.128257490 -0.087149544
     3.890726060  3.894065109  5.731799012    -0.000035328 -0.000017373  0.174501078
  length of vectors
     7.795973295  7.797343160  7.947012789     0.155054320  0.155064590  0.174501082

VASP's OUTCAR for CsSrCl3, relaxed in r2SCAN+D4
  FREE ENERGIE OF THE ION-ELECTRON SYSTEM (eV)
  ---------------------------------------------------
  free  energy   TOTEN  =      -156.05040542 eV
  energy  without entropy=     -156.05040542  energy(sigma->0) =     -156.05040542
  Edisp (eV):   -0.52690
  in kB      -0.26675    -0.26915    -0.29120     0.00092     0.00058     0.00273
  external pressure =       -0.28 kB  Pullay stress =        0.00 kB
 VOLUME and BASIS-vectors are now :
 -----------------------------------------------------------------------------
  energy-cutoff  :      600.00
  volume of cell :      351.27
      direct lattice vectors                 reciprocal lattice vectors
     7.822485076 -0.000229414  0.002024439     0.127859118  0.000006917 -0.086958714
     0.000239217  7.823911300  0.000974049     0.000026269  0.127824143 -0.087019228
     3.904261324  3.907456519  5.740913295    -0.000045092 -0.000021690  0.174233742
  length of vectors
     7.822485341  7.823911365  7.966778420     0.154627850  0.154632979  0.174233749

VASP's OUTCAR for CsSrCl3, relaxed in r2SCAN+rVV10
  FREE ENERGIE OF THE ION-ELECTRON SYSTEM (eV)
  ---------------------------------------------------
  free  energy   TOTEN  =      -152.8104387586 eV
  energy  without entropy=     -152.8104387586  energy(sigma->0) =     -152.81043876
  in kB       -0.1843698     -0.1923952     -0.1974781     -0.0034151      0.0062670      0.0135815
  external PRESSURE =      -0.1914144 kB  Pullay stress =       0.0000000 kB
 VOLUME and BASIS-vectors are now :
 -----------------------------------------------------------------------------
  energy-cutoff  :      600.00
  volume of cell :      346.02
      direct lattice vectors                 reciprocal lattice vectors
     7.773788349  0.000046446 -0.004436807     0.128587624 -0.000041618 -0.087230511
     0.000417861  7.775990086 -0.003093998    -0.000050586  0.128566259 -0.087286206
     3.881831950  3.885224801  5.720405048     0.000099707  0.000069505  0.174697928
  length of vectors
     7.773789616  7.775990712  7.930108761     0.155383207  0.155396806  0.174697971

VASP's OUTCAR for SrCl2 (Pnma), relaxed in r2SCAN+D3(BJ)
  FREE ENERGIE OF THE ION-ELECTRON SYSTEM (eV)
  ---------------------------------------------------
  free  energy   TOTEN  =      -163.05472941 eV
  energy  without entropy=     -163.05472941  energy(sigma->0) =     -163.05472941
 Edisp (eV)   -1.42984
  in kB      -0.27925    -0.24612    -0.28093     0.00000     0.00000     0.00000
  external pressure =       -0.27 kB  Pullay stress =        0.00 kB
 VOLUME and BASIS-vectors are now :
 -----------------------------------------------------------------------------
  energy-cutoff  :      600.00
  volume of cell :      304.26
      direct lattice vectors                 reciprocal lattice vectors
     0.000000000 -4.504800190  0.000000000    -0.000000000 -0.221985428 -0.000000000
    -7.523520033  0.000000000  0.000000000    -0.132916507 -0.000000000 -0.000000000
     0.000000000  0.000000000 -8.977238822    -0.000000000 -0.000000000 -0.111392826
  length of vectors
     4.504800190  7.523520033  8.977238822     0.221985428  0.132916507  0.111392826

VASP's OUTCAR for SrCl2 (Pnma), relaxed in r2SCAN+D4
  FREE ENERGIE OF THE ION-ELECTRON SYSTEM (eV)
  ---------------------------------------------------
  free  energy   TOTEN  =      -162.59273641 eV
  energy  without entropy=     -162.59273641  energy(sigma->0) =     -162.59273641
  Edisp (eV):   -0.95740
  in kB      -1.02700    -0.98461    -1.01846     0.00000     0.00000     0.00000
  external pressure =       -1.01 kB  Pullay stress =        0.00 kB
 VOLUME and BASIS-vectors are now :
 -----------------------------------------------------------------------------
  energy-cutoff  :      600.00
  volume of cell :      307.11
      direct lattice vectors                 reciprocal lattice vectors
     0.000000000 -4.523414078  0.000000000    -0.000000000 -0.221071956 -0.000000000
    -7.544860367  0.000000000  0.000000000    -0.132540558 -0.000000000 -0.000000000
     0.000000000  0.000000000 -8.998617936    -0.000000000 -0.000000000 -0.111128176
  length of vectors
     4.523414078  7.544860367  8.998617936     0.221071956  0.132540558  0.111128176

VASP's OUTCAR for SrCl2 (Pnma), relaxed in r2SCAN+rVV10
  FREE ENERGIE OF THE ION-ELECTRON SYSTEM (eV)
  ---------------------------------------------------
  free  energy   TOTEN  =      -159.1028935331 eV
  energy  without entropy=     -159.1028935331  energy(sigma->0) =     -159.10289353
  in kB       -0.2763373     -0.3901502     -0.3167658      0.0000000      0.0000000      0.0000000
  external PRESSURE =      -0.3277511 kB  Pullay stress =       0.0000000 kB
 VOLUME and BASIS-vectors are now :
 -----------------------------------------------------------------------------
  energy-cutoff  :      600.00
  volume of cell :      303.49
      direct lattice vectors                 reciprocal lattice vectors
     0.000000000 -4.496064446  0.000000000     0.000000000 -0.222416741  0.000000000
    -7.521935145  0.000000000  0.000000000    -0.132944512  0.000000000  0.000000000
     0.000000000  0.000000000 -8.973830653     0.000000000  0.000000000 -0.111435132
  length of vectors
     4.496064446  7.521935145  8.973830653     0.222416741  0.132944512  0.111435132
